# A search for the full decomposition for S90: Li4Fe2SnBr14

Its self-consistent runs, the preliminary ones and those for corrections included. Energies and band edges depend on the cutoff and k-points, and different programs and functionals share no zero
| Program | Functional | Cutoff (eV) | Cell | Å³/atom | k-points | Energy (eV) | Pressure (GPa) | Largest force (eV/Å) |
| --- | --- | --- | --- | --- | --- | --- | --- | --- |
| VASP | r2scan+rvv10 (spin) | 500 | Br4Fe1Li1 | 30.795 | 6 | −77.64751 |  | 0.0236 |
| VASP | r2scan+rvv10 (spin) | 600 | Br4Fe1Li1 | 29.513 | 5 | −77.72739 | 0.009 | 0.0032 |
| VASP | r2scan+rvv10 | 500 | Br4Fe1Li1 | 29.513 | 6 | −74.66889 |  | 0.7915 |
| VASP | r2scan+rvv10 (spin) | 500 | Br4Fe1Li1 | 29.513 | 6 | −77.66302 |  | 0.0158 |
| VASP | r2scan+rvv10 (spin) | 500 | Br8Fe2Li2 | 29.513 | 8 | −155.33601 |  | 0.0168 |
| VASP | r2scan+rvv10 (spin) | 500 | Br4Fe1Li1 | 29.513 | 8 | −77.66286 |  | 0.0157 |
| VASP | r2scan+rvv10 (spin) | 500 | Br8Fe2Li2 | 29.513 | 6 | −155.33927 |  | 0.0172 |
| VASP | r2scan+rvv10 (spin) | 600 | Br8Fe2Li2 | 29.513 | 16 | −155.48644 | −0.005 | 0.0072 |
| VASP | r2scan+rvv10 (spin) | 500 | Li2Sn1Br6 | 28.891 | 7 | −121.68470 |  | 0.0455 |
| VASP | r2scan+rvv10 | 600 | Li2Sn1Br6 | 26.961 | 7 | −121.74682 | −0.020 | 0.0007 |
| VASP | r2scan+rvv10 | 600 | Li2Sn1Br6 | 26.961 | 18 | −121.74903 | 0.016 | 0.0024 |
| VASP | r2scan+rvv10 (spin) | 500 | Fe2Br6 | 29.284 | 5 | −114.13127 |  | 0.0897 |
| VASP | r2scan+rvv10 (spin) | 600 | Fe2Br6 | 27.359 | 4 | −114.30813 | −0.013 | 0.0043 |
| VASP | r2scan+rvv10 | 500 | Fe2Br6 | 27.359 | 5 | −110.55017 |  | 1.2249 |
| VASP | r2scan+rvv10 (spin) | 500 | Fe2Br6 | 27.359 | 5 | −114.18077 |  | 0.0107 |
| VASP | r2scan+rvv10 (spin) | 500 | Fe2Br6 | 27.359 | 5 | −114.19057 |  | 0.0579 |
| VASP | r2scan+rvv10 (spin) | 500 | Fe4Br12 | 27.359 | 4 | −228.40691 |  | 0.0181 |
| VASP | r2scan+rvv10 (spin) | 500 | Fe2Br6 | 27.359 | 8 | −114.18059 |  | 0.0129 |
| VASP | r2scan+rvv10 (spin) | 500 | Fe4Br12 | 27.359 | 4 | −228.37696 |  | 0.0569 |
| VASP | r2scan+rvv10 (spin) | 600 | Fe2Br6 | 27.359 | 19 | −114.31892 | −0.237 | 0.0644 |
| VASP | r2scan+rvv10 (spin) | 600 | Fe4Br12 | 27.359 | 10 | −228.66598 | −0.038 | 0.0147 |
| VASP | r2scan+rvv10 (spin) | 500 | Li1Br1 | 20.878 | 10 | −20.60768 |  | 0.0000 |
| VASP | r2scan+rvv10 | 600 | Li1Br1 | 20.242 | 8 | −20.60864 | 0.021 | 0.0000 |
| VASP | r2scan+rvv10 | 600 | Li1Br1 | 20.242 | 29 | −20.61835 | −0.082 | 0.0000 |
| VASP | r2scan+rvv10 (spin) | 500 | Li30Sn8 | 18.597 | 3 | −331.44023 |  | 0.0499 |
| VASP | r2scan+rvv10 | 600 | Li30Sn8 | 18.598 | 4 | −331.71189 | 0.081 | 0.0055 |
| VASP | r2scan+rvv10 | 600 | Li30Sn8 | 18.598 | 8 | −331.67431 | −0.007 | 0.0122 |
| VASP | r2scan+rvv10 (spin) | 500 | Li4Sn1 | 17.809 | 13 | −42.44483 |  | 0.0287 |
| VASP | r2scan+rvv10 (spin) | 600 | Li4Sn1 | 17.816 | 16 | −42.48800 | −0.004 | 0.0105 |
| VASP | r2scan+rvv10 | 500 | Li4Sn1 | 17.816 | 40 | −42.46707 |  | 0.0624 |
| VASP | r2scan+rvv10 (spin) | 500 | Li4Sn1 | 17.816 | 40 | −42.46707 |  | 0.0625 |
| VASP | r2scan+rvv10 (spin) | 600 | Li4Sn1 | 17.816 | 72 | −42.46816 | −0.084 | 0.0500 |
